# The study of a defect for S227: MoXeO3

Its self-consistent runs, the preliminary ones and those for corrections included. Energies and band edges depend on the cutoff and k-points, and different programs and functionals share no zero. A gap that is reported also takes in k-points off these meshes
| Program | Functional | Cutoff (eV) | Cell | Å³/atom | k-points | Energy (eV) | Band edges on its mesh (eV) | Pressure (GPa) | Largest force (eV/Å) |
| --- | --- | --- | --- | --- | --- | --- | --- | --- | --- |
| Our DFT code | r2scan+rvv10 | 500 | Mo8Xe8O24 | 22.047 | 6 | −96662.51123 | 2.5621 4.0671 | −0.176 | 0.0775 |
| Our DFT code | r2scan+rvv10 | 500 | Mo8Xe8O24 | 21.981 | 6 | −96662.51372 | 2.5968 4.1036 | 0.001 | 0.0025 |
| Our DFT code | r2scan+rvv10 | 500 | Mo8Xe8O24 | 21.981 | 18 | −96662.51447 | 2.5967 4.1037 | 0.000 | 0.0038 |
| Our DFT code | r2scan (the frozen core as stored) | 500 | Mo8Xe8O24 | 21.981 | 6 | −96699.59219 | 2.6104 4.1090 | 0.738 | 0.0615 |
| Our DFT code | r2scan (the frozen core as stored) | 500 | Mo8Xe8O24 | 21.981 | 18 | −96699.59293 | 2.6104 4.1090 | 0.737 | 0.0614 |
| Our DFT code | r2scan (the frozen core as stored) | 500 | Mo8Xe8O24 | 21.981 | 18 | −96699.59293 | 2.6104 4.1090 |  |  |
| Our DFT code | hse06 (the frozen core as stored) | 500 | Mo8Xe8O24 | 21.981 | 4 | −96500.87717 | 2.1689 4.3531 |  |  |
| Our DFT code | r2scan (the frozen core as stored) | 500 | Mo8Xe8O24 | 21.981 | 12 | −96699.59298 | 2.6104 4.1090 | 0.737 | 0.0614 |
| VASP | r2scan | 420 | Mo8Xe8O24 | 21.981 | 12 | −608.85949 |  | −0.953 | 0.2743 |
| VASP | r2scan+rvv10 | 420 | Mo8Xe8O24 | 21.981 | 12 | −599.07244 |  | −1.666 | 0.2246 |
| Our DFT code | r2scan | 500 | Mo8Xe8O24 | 21.981 | 6 | −96699.57276 | 2.6077 4.1106 | 0.767 | 0.0552 |
| Our DFT code | r2scan | 500 | Mo8Xe8O24 | 21.981 | 18 | −96699.57350 | 2.6076 4.1107 | 0.766 | 0.0545 |
| Our DFT code | r2scan | 500 | Mo8Xe8O24 | 21.981 | 6 | −96699.57276 | 2.6077 4.1106 |  |  |
| Our DFT code | r2scan | 500 | Mo8Xe8O24 | 21.981 | 10 | −96699.57345 | 2.6077 4.1106 |  |  |
| VASP | r2scan+rvv10 | 420 | Li1 | 21.007 | 104 | −2.31585 |  | 0.018 | 0.0000 |
| VASP | r2scan+rvv10 | 420 | Mo1 | 15.640 | 120 | −25.88775 |  | −0.450 | 0.0000 |
| VASP | r2scan+rvv10 | 420 | Xe1 | 1529.880 | 1 | −23.36261 |  | −0.000 | 0.0000 |
| Our DFT code | r2scan+rvv10 (spin) | 500 | Mo8O24 | 13.628 | 11 | −53371.18189 | 5.0993 6.9308 | −1.598 | 0.1811 |
| Our DFT code | r2scan+rvv10 | 500 | Mo8O24 | 12.750 | 10 | −53371.40839 | 5.6987 7.8176 | 0.081 | 0.0400 |
| Our DFT code | r2scan+rvv10 | 500 | Mo8O24 | 12.750 | 33 | −53371.41433 | 5.6982 7.8179 | 0.080 | 0.0423 |
| Our DFT code | r2scan+rvv10 (spin) | 500 | Mo4O12 | 13.665 | 18 | −26685.53289 | 4.9834 6.8655 | −1.328 | 0.1565 |
| Our DFT code | r2scan+rvv10 | 500 | Mo4O12 | 12.621 | 14 | −26685.73024 | 5.9309 8.2729 | 0.019 | 0.0051 |
| Our DFT code | r2scan+rvv10 | 500 | Mo4O12 | 12.621 | 14 | −26685.72896 | 5.9313 8.2729 | 0.018 | 0.0047 |
| Our DFT code | r2scan+rvv10 | 500 | Mo4O12 | 12.621 | 63 | −26685.73033 | 5.9311 8.2316 | 0.018 | 0.0052 |
| Our DFT code | r2scan+rvv10 (spin) | 500 | Li2Mo12O34 | 13.904 | 8 | −79338.74986 |  | −0.936 | 0.2093 |
| Our DFT code | r2scan+rvv10 (spin) | 500 | Li2Mo12O34 | 13.709 | 10 | −79338.85123 |  | −0.025 | 0.0347 |
| Our DFT code | r2scan+rvv10 (spin) | 420 | Li2Mo12O34 | 13.709 | 14 | −79338.74975 |  | −0.041 | 0.0475 |
| Our DFT code | r2scan+rvv10 | 420 | Li2Mo12O34 | 13.709 | 14 | −79338.74968 |  | −0.043 | 0.0472 |
| Our DFT code | r2scan+rvv10 | 500 | Li2Mo12O34 | 13.709 | 46 | −79338.86474 |  | −0.034 | 0.0360 |
| Our DFT code | r2scan+rvv10 (spin) | 500 | Li8Mo10O34 | 12.416 | 10 | −70648.85228 | 4.4766 7.9255 | −3.428 | 0.3190 |
| Our DFT code | r2scan+rvv10 | 500 | Li8Mo10O34 | 11.689 | 7 | −70649.30730 | 5.1872 8.6416 | −0.006 | 0.0341 |
| Our DFT code | r2scan+rvv10 | 500 | Li8Mo10O34 | 11.689 | 38 | −70649.30729 | 5.2075 8.6310 | −0.006 | 0.0341 |
| Our DFT code | r2scan+rvv10 (spin) | 500 | Mo18O52 | 14.403 | 6 | −118950.97707 |  | −1.701 | 0.3516 |
| Our DFT code | r2scan+rvv10 | 500 | Mo18O52 | 14.104 | 9 | −118951.14060 |  | 0.038 | 0.0384 |
| Our DFT code | r2scan+rvv10 (spin) | 420 | Mo18O52 | 14.104 | 10 | −118950.95594 |  | 0.034 | 0.1568 |
| Our DFT code | r2scan+rvv10 | 420 | Mo18O52 | 14.104 | 10 | −118950.95592 |  | 0.034 | 0.1579 |
| Our DFT code | r2scan+rvv10 (spin) | 420 | Mo18O52 | 14.104 | 10 | −118950.95594 |  | 0.034 | 0.1567 |
| Our DFT code | r2scan+rvv10 (spin) | 420 | Mo18O52 | 14.104 | 13 | −118950.95594 |  | 0.034 | 0.1567 |
| Our DFT code | r2scan+rvv10 | 500 | Mo18O52 | 14.104 | 35 | −118951.18685 |  | 0.031 | 0.0815 |
| Our DFT code | r2scan+rvv10 (spin) | 500 | Li4Mo4O14 | 12.332 | 23 | −28653.11647 | 4.2213 7.7757 | −1.074 | 0.1157 |
| Our DFT code | r2scan+rvv10 | 500 | Li4Mo4O14 | 12.074 | 14 | −28653.17762 | 4.5306 8.0032 | 0.004 | 0.0414 |
| Our DFT code | r2scan+rvv10 | 500 | Li4Mo4O14 | 12.074 | 82 | −28653.17747 | 4.5350 7.9933 | 0.004 | 0.0415 |
| Our DFT code | r2scan+rvv10 (spin) | 500 | Mo16O46 | 14.401 | 6 | −105608.02074 |  | −1.668 | 0.4047 |
| Our DFT code | r2scan+rvv10 | 500 | Mo16O46 | 14.122 | 9 | −105608.27106 |  | 0.012 | 0.0167 |
| Our DFT code | r2scan+rvv10 (spin) | 420 | Mo16O46 | 14.122 | 10 | −105608.12938 |  | 0.001 | 0.1204 |
| Our DFT code | r2scan+rvv10 | 420 | Mo16O46 | 14.122 | 10 | −105608.12934 |  | 0.001 | 0.1200 |
| Our DFT code | r2scan+rvv10 | 500 | Mo16O46 | 14.122 | 35 | −105608.33023 |  | 0.000 | 0.0824 |
